# Thermal conductivity of the lattice: ZnFeNiI6, polymorph F2

The nominal charges in ZnFeNiI6 are Zn +2, Fe +2, Ni +2 and I -1.

Thermal conductivity of the lattice of polymorph F2, from three-phonon and isotope scattering in the learned potential (phono3py, relaxation times, with the terms between branches)
Polymorph F2 is an ensemble of orderings, and the values are those of ordering F2-18 (P1, 36 atoms) alone. It stands for 80% of the weight at 300 K, which is its own and that of any other orderings that weren't calculated and are assigned to it. It is periodic, so disorder among the sites isn't included.
| T (K) | Mean over directions (W/(m K)) | Share from coherence between branches |
| --- | --- | --- |
| 100 | 4.13 | 5% |
| 200 | 2.11 | 12% |
| 300 | 1.48 | 17% |
| 600 | 0.841 | 27% |
| 900 | 0.621 | 34% |

At 300 K, in W/(m K)
| Mean | Error bar | Along a | Along b | Along c | Mean with 30 nm grains |
| --- | --- | --- | --- | --- | --- |
| 1.5 | ±0.3 | 2.02 | 2.05 | 0.115 | 1.08 |

Sources of the error bar of F2, added in quadrature
| Source | Arithmetic | Change (W/(m K)) |
| --- | --- | --- |
| Mesh, carried on to an endless one | (1.479 − 1.377)/(∛(128/50) − 1) | 0.277 |
| Range of the constants | 1.296 − 1.377 | −0.081 |

The conductivity of F2 by mesh, at 300 K in W/(m K)
| Run | Wave vectors | Of those, on the line through Γ along the cell's longest repeat | Along that repeat | Along a | Along b | Along c | Mean | Largest share of the particle part in one mode and its images |
| --- | --- | --- | --- | --- | --- | --- | --- | --- |
| Main | 128 | 2 | 0.0780 | 2.02 | 2.05 | 0.115 | 1.48 | 1% |
| Second run | 192 | 3 | 0.171 | 2.01 | 2.04 | 0.208 | 1.50 | 1% |

Diffusivity κ/C and effusivity √(κC) of F2, from the mean conductivity and the harmonic heat capacity
| T (K) | κ (W/(m K)) | C (MJ/(m³ K)) | Diffusivity (mm²/s) | Effusivity (W √s/(m² K)) |
| --- | --- | --- | --- | --- |
| 100 | 4.13 | 1.03 | 4.02 | 2060 |
| 300 | 1.48 | 1.23 | 1.20 | 1350 |
| 600 | 0.841 | 1.26 | 0.670 | 1030 |

The modes of F2 at 300 K, with medians weighted by the heat carried as particles
| Median frequency (THz) | Speed (km/s) | Lifetime (ps) | Mean free path (nm) |
| --- | --- | --- | --- |
| 1.2 | 1.29 | 9.2 | 13 |

Anharmonicity of F2
| T (K) | Width ÷ frequency, capped at 100%, mean by heat capacity | Heat capacity in overdamped modes | Anharmonic share of the rms force |
| --- | --- | --- | --- |
| 100 | 0.6% | 0.0% | 20% |
| 300 | 1.9% | 0.0% | 31% |
| 600 | 3.9% | 0.0% | 43% |

Limits and warnings
The bar is the mean's alone, and covers the mesh and the range of the third-order constants, but those constants weren't tested against DFT for F2. It doesn't cover the harmonic supercell's size, four-phonon scattering, the shift of frequencies with temperature or defects, which may matter more. The values along a, b and c understate the anisotropy: on the same mesh the principal values of F2 at 300 K are 0.0780, 1.88 and 2.48 W/(m K).

The formula for the coherence counts beating within one layer, chain or molecular unit as flow, even where no force joins that unit to the next. So it can overstate the conductivity across weak bonds, and with it the mean, which the bar doesn't cover.
The cell of F2 nearly repeats one of 18 atoms. In such a cell this method tends to give too low a conductivity and too high a share from coherence, which the bar doesn't cover.
The potential has no spins, so magnetic order, its heat capacity and its coupling to the lattice are left out.
In F2 43% of the rms force at 600 K isn't harmonic, so its values at that temperature and above are rough.
No separate long-range electric term is added to the phonons, so the splitting of longitudinal from transverse optical modes is missing at Γ and rough near it.
The values are for a perfect crystal, and assume that the phase survives at each temperature.

Wall time and hardware
The test of anharmonicity, the third-order constants and phono3py's three runs, in the learned potential, for F2 (36 atoms in the cell): 692 s on one H100 and 20 CPU cores, both shared with up to five other calculations.


Further known sources of error: the mesh of k-points or wave vectors.
